# Phonons of Sr3Pt2 in DFT: SrNb5Pt3

Calculated with VASP (r²SCAN+rVV10) and phonopy.

## The displacements

| Run | Atom | Displacement (Å) | Energy above the undisplaced cell (meV) | Restoring force over displacement (eV/Å²) | Electronic steps |
| --- | --- | --- | --- | --- | --- |
| 1 | Sr 1 | 0.0000 −0.0175 −0.0096 | 0.89 | 4.449 | 10 |
| 2 | Sr 5 | 0.0000 −0.0175 −0.0096 | 1.11 | 4.757 | 11 |
| 3 | Sr 13 | 0.0000 −0.0175 −0.0096 | 0.79 | 3.456 | 10 |
| 4 | Sr 13 | 0.0152 −0.0088 0.0096 | 0.83 | 3.672 | 9 |
| 5 | Sr 13 | −0.0152 −0.0088 0.0096 | 0.94 | 3.899 | 11 |
| 6 | Pt 37 | 0.0000 −0.0175 −0.0096 | 0.09 | 3.027 | 11 |
| 7 | Pt 37 | 0.0152 −0.0088 0.0096 | 0.64 | 3.581 | 11 |
| 8 | Pt 37 | −0.0152 −0.0088 0.0096 | 0.26 | 3.546 | 12 |
| 9 | Sr 5 | −0.0000 0.0175 0.0096 | 0.82 | 4.807 | 9 |
| 10 | Sr 13 | −0.0000 0.0175 0.0096 | 0.61 | 3.514 | 12 |
| 11 | Sr 13 | −0.0152 0.0088 −0.0096 | 0.66 | 3.736 | 11 |
| 12 | Sr 13 | 0.0152 0.0088 −0.0096 | 0.64 | 3.984 | 11 |
| 13 | Pt 37 | −0.0000 0.0175 0.0096 | 1.13 | 3.051 | 12 |
| 14 | Pt 37 | −0.0152 0.0088 −0.0096 | 0.81 | 3.627 | 11 |
| 15 | Pt 37 | 0.0152 0.0088 −0.0096 | 1.16 | 3.547 | 11 |
| 16 | Sr 1 | −0.0000 0.0175 0.0096 | 0.89 | 4.448 | 11 |

## The run that the report quotes

```
DAV:   3    -0.197626041676E+04   -0.72263E-02   -0.32884E-01 14488   0.123E+00    0.121E+01
DAV:   4    -0.197626717736E+04   -0.67606E-02   -0.22009E-02 16416   0.266E-01    0.243E+00
DAV:   5    -0.197626715426E+04    0.23102E-04   -0.67828E-03 14008   0.182E-01    0.832E-01
DAV:   6    -0.197626717345E+04   -0.19196E-04   -0.62420E-04 15552   0.468E-02    0.372E-01
DAV:   7    -0.197626727876E+04   -0.10530E-03   -0.93515E-05 14656   0.204E-02    0.214E-01
DAV:   8    -0.197626730238E+04   -0.23618E-04   -0.14606E-05 11296   0.908E-03    0.205E-02
DAV:   9    -0.197626730236E+04    0.13621E-07   -0.17154E-06  7992   0.265E-03
   1 F= -.19762673E+04 E0= -.19762142E+04  d E =-.106145E+00
```

```
  FREE ENERGIE OF THE ION-ELECTRON SYSTEM (eV)
  ---------------------------------------------------
  free  energy   TOTEN  =     -1976.26730236 eV

  energy  without entropy=    -1976.16115705  energy(sigma->0) =    -1976.21422971
 POSITION                                       TOTAL-FORCE (eV/Angst)
 -----------------------------------------------------------------------------------
     -4.64100     -8.03844      0.00000        -0.001832      0.000342      0.001889
      0.00000     -5.35896      5.87856        -0.000752      0.001510     -0.001134
      0.00000     -0.00000      0.00000        -0.000046     -0.004249      0.014082
      4.64100     -8.03844      0.00000        -0.000032      0.000544      0.000036
     -0.00000    -10.70039      8.21193        -0.000224     -0.090993     -0.017616
     -4.64100    -13.39740      2.32375        -0.000003      0.000211      0.016482
      4.64100    -13.39740      2.32375         0.000042     -0.000003      0.016364
      0.00000     -5.35896      2.32375        -0.000033     -0.000062      0.016303
      0.00000    -10.71792     -2.32375         0.000003     -0.000137     -0.016441
      4.64100     -8.03844      3.55481         0.001090      0.000975     -0.015936
     -4.64100     -8.03844      3.55481        -0.001846     -0.000728     -0.018676
      0.00000    -16.07688      3.55481         0.000774      0.003991     -0.016129
      1.10619     -8.58685      4.58955         0.001695      0.006201     -0.007054
     -3.53481    -11.26633     -1.28901         0.001339      0.006925     -0.005272
     -3.53481    -16.62529      4.58955        -0.000779      0.008534     -0.005202
     -8.17580     -8.58685      4.58955         0.000003      0.009894     -0.009359
      1.29247    -12.74145      4.58955         0.003846     -0.002195      0.000566
     -3.34853     -4.70301      4.58955         0.005765     -0.004461     -0.005199
      5.93347     -4.70301      4.58955         0.000810     -0.007136     -0.004012
      1.29247     -7.38249     -1.28901         0.005506     -0.004659     -0.005331
     -2.39866    -10.82547      4.58955        -0.005109     -0.002916     -0.002584
      2.24233    -18.86391      4.58955        -0.000261      0.001629      0.000281
      2.24233    -13.50495     -1.28901        -0.006799     -0.002386     -0.005350
      6.88333    -10.82547      4.58955        -0.006679     -0.002068     -0.005195
     -1.10619    -12.84900      1.28901        -0.001437     -0.006909      0.005350
      3.53481    -10.16952      7.16757        -0.001319     -0.010839      0.003732
      3.53481     -4.81056      1.28901        -0.000185     -0.007417      0.005509
      8.17580    -12.84900      1.28901        -0.001400     -0.007286      0.007780
     -1.29247     -8.69439      1.28901        -0.005406      0.004576      0.005385
      3.34853    -16.73283      1.28901        -0.003721      0.006117      0.005111
     -5.93347    -16.73283      1.28901        -0.005640      0.004992      0.005860
     -1.29247    -14.05335      7.16757         0.003414      0.022990      0.009801
      2.39866    -10.61037      1.28901         0.006781      0.002585      0.005281
     -2.24233     -2.57193      1.28901         0.006710      0.002699      0.004122
     -2.24233     -7.93089      7.16757        -0.002085      0.009484     -0.000204
     -6.88333    -10.61037      1.28901         0.006746      0.004656      0.005886
     -1.72254     -7.38145      4.09491        -0.011578     -0.027100     -0.001342
      2.91846    -15.41989      4.09491        -0.012262     -0.027563     -0.002510
      2.91846    -10.06093     -1.78365        -0.011608     -0.027067     -0.001840
      7.55945     -7.38145      4.09491        -0.011683     -0.021892     -0.004106
      3.75074    -10.89440      4.09491        -0.017510      0.023837     -0.002171
     -0.89025    -13.57388     -1.78365        -0.017179      0.023606     -0.001589
     -0.89025    -18.93284      4.09491        -0.024639      0.034779      0.011133
     -5.53125    -10.89440      4.09491        -0.016997      0.023688     -0.001827
     -2.02820    -13.87792      4.09491         0.029146      0.002481     -0.002372
     -6.66920     -5.83948      4.09491         0.028183      0.004936     -0.002628
      2.61279     -5.83948      4.09491         0.028582      0.002757     -0.000907
     -2.02820     -8.51896     -1.78365         0.029766      0.003183     -0.002227
      1.72254    -14.05440      1.78365         0.011844      0.026245      0.001773
     -2.91846     -6.01596      1.78365         0.012389      0.027198      0.002198
     -2.91846    -11.37492      7.66221         0.020008      0.029591      0.005968
     -7.55945    -14.05440      1.78365         0.011621      0.026781      0.001474
     -3.75074    -10.54145      1.78365         0.017887     -0.024414      0.002110
      0.89025     -7.86197      7.66221         0.027987      0.000415     -0.006844
      0.89025     -2.50300      1.78365         0.017341     -0.023469      0.001791
      5.53125    -10.54145      1.78365         0.017259     -0.024478      0.001558
      2.02820     -7.55792      1.78365        -0.029628     -0.003178      0.001879
      6.66920    -15.59636      1.78365        -0.029565     -0.002905      0.001816
     -2.61279    -15.59636      1.78365        -0.028832     -0.004045      0.001863
      2.02820    -12.91688      7.66221        -0.039465      0.012204      0.007673
 -----------------------------------------------------------------------------------
    total drift:                               -0.000006     -0.000019     -0.000005
```

## Frequencies at the wave vectors that the supercell holds, in THz

(0.500, 0.500, 0.000): 1.03 1.07 1.20 1.27 1.34 1.50 1.57 1.60 1.62 1.73 1.73 1.78 1.92 1.96 2.02 2.11 2.11 2.21 2.48 2.50 2.58 2.66 2.71 2.80 2.84 2.94 2.95 3.05 3.14 3.21 3.27 3.38 3.41 3.52 3.58 3.66 3.77 3.78 4.02 4.12 4.24 4.35 4.40 4.45 4.61
